# Excerpts of the magnetic runs: SrEuCdSe3O9 (part 3 of 3)

These runs are our DFT code's, and start from VASP's structure. Unless another functional is named they are based on r²SCAN, with a Hubbard U where the polymorph has one.

The nominal charges in SrEuCdSe3O9 are Sr +2, Eu +2, Cd +2, Se +4 and O -2.

The order that is called the lowest from here on, polymorph S876
uuuu in 100/010/001

Heisenberg fit, E = −Σ J s·s′ over pairs of unit spins within 7.0 Å, polymorph S876: 21 orders, rms energy 0.202 meV, rms miss of an order that is left out 0.010 meV
pair   distance (Å)  pairs a cell  J (meV)  error (meV)
Eu–Eu  4.21–4.21     1             0.021    0.002
Eu–Eu  4.31–4.31     1             0.004    0.002
Eu–Eu  4.78–4.78     2             0.053    0.001
Eu–Eu  5.56–5.56     2             0.017    0.001
Eu–Eu  6.41–6.41     1             0.003    0.002
Eu–Eu  6.45–6.45     1             -0.002   0.002
Eu–Eu  6.67–6.68     1             0.009    0.002
Eu–Eu  6.97–6.97     1             0.005    0.002

Our DFT code, HSE06, polymorph S876, the lowest order, run in supercell 101/011/002
Crystal: 120 atoms, lattice volume = 1795.629 Å³
Magnetization: 56.0000 μB (624.0000 up, 568.0000 down)
Absolute magnetization: 56.5770 μB (∫|ρ↑−ρ↓|, with the PAW one-centre terms)
E sigma→0 (E₀):  -336727.904012 eV

Our DFT code, HSE06, polymorph S876, a rival (uuuddddu in 101/011/002), run in supercell 101/011/002
Crystal: 120 atoms, lattice volume = 1795.629 Å³
Magnetization: 0.0000 μB (596.0000 up, 596.0000 down)
Absolute magnetization: 56.5481 μB (∫|ρ↑−ρ↓|, with the PAW one-centre terms)
E sigma→0 (E₀):  -336727.904136 eV

That rival above the lowest order, polymorph S876. It is the closest among the orders that fit one supercell with the lowest, kept their moments before the hybrid and differ from it in the fitted pairs' alignments. The hybrid's difference is rounded to a hundredth of a meV
functional  meV a primitive cell
r²SCAN+U    0.020
HSE06       -0.060

Classical Monte Carlo on the fitted couplings, without anisotropy, polymorph S876. The order parameter m is the root of the spins' share in their strongest wavevector, and the other columns are the largest cell's. χ is from the net moment's mean square with nothing subtracted, so in a cell with a net moment it grows with the cell
T (K)   m, 256 spins  m, 1152 spins  m, 4000 spins  C (k_B a spin)  χ (μB/T a spin)  net moment / saturation  wavevector
0.031   0.889         0.873          0.870          0.94            1.02e+06         0.870                    0 0 0
0.0411  0.845         0.821          0.825          1.00            6.88e+05         0.825                    0 0 0
0.0545  0.777         0.744          0.755          1.00            4.34e+05         0.754                    0 0 0
0.0724  0.654         0.647          0.636          1.27            2.33e+05         0.636                    0 0 0
0.096   0.513         0.362          0.369          1.60            6.04e+04         0.368                    0 0 0
0.127   0.341         0.198          0.122          0.97            1.95e+03         0.072                    0.1 0 0
0.169   0.292         0.156          0.093          0.82            402              0.037                    0.1 0 0
0.224   0.261         0.140          0.081          0.66            216              0.032                    0.2 0.1 0.2

Peaks in that Monte Carlo, polymorph S876
spins  peak of m's variance (K)  maximum of smoothed C (K)  its height (k_B a spin)
256    0.09                      0.0895                     1.36
1152   0.1                       0.0834                     1.33
4000   0.1                       0.0895                     1.43
peak of m's variance for 8 sets of couplings drawn from the fit's errors, each cooled through half as many temperatures, 256 spins (K): 0.1, 0.09, 0.1, 0.05, 0.1, 0.09, 0.09, 0.1
their standard deviation (K): 0.02
m at the lowest temperature (0.00998 K), from the smallest cell to the largest: 0.964, 0.962, 0.961
the largest cell's strongest wavevector at the 33 temperatures below the peak: 0 0 0 at 33
its highest m there: 0.961

The lowest order after its own relaxation in r²SCAN+U+D4, polymorph S876
state         atoms  volume (Å³ an atom)  space group  E (eV)         gap (eV)  moments (μB)
lowest order  60     14.964               P1           -168633.05905  3.818     Eu +6.82,+6.82,+6.82,+6.80



Our DFT code, the lowest of the runs with spin–orbit coupling, polymorph S876. Fully relativistic potentials give this energy a zero of its own
Magnetization: |M| = 27.9028 μB,  M = (+0.8874, -16.6979, +22.3374) μB
E sigma→0 (E₀):  -168464.919946 eV
--- Hubbard shell moments (per corrected site; Tr N in electrons; μ in μ_B) ---
  shell 0 (Eu): Tr N=7.0043  μ_S=(+0.2212, -4.1621, +5.5678)  μ_L=(+0.0002, -0.0043, +0.0059)  μ=(+0.2214, -4.1663, +5.5736)
  shell 1 (Eu): Tr N=7.0044  μ_S=(+0.2212, -4.1621, +5.5678)  μ_L=(+0.0002, -0.0043, +0.0059)  μ=(+0.2214, -4.1663, +5.5736)
  shell 2 (Eu): Tr N=7.0042  μ_S=(+0.2212, -4.1620, +5.5677)  μ_L=(+0.0003, -0.0045, +0.0058)  μ=(+0.2214, -4.1665, +5.5734)
  shell 3 (Eu): Tr N=7.0047  μ_S=(+0.2212, -4.1615, +5.5669)  μ_L=(+0.0001, -0.0044, +0.0057)  μ=(+0.2213, -4.1659, +5.5726)



Our DFT code, high-frequency dielectric tensor by linear response in HSE06, polymorph S876, and the hybrid's share of exact exchange
  3.164    0.004    0.004
  0.004    3.489    0.003
  0.004    0.003    3.488
3 / trace = 3 / 10.141 = 0.296

On the structure relaxed in r2SCAN+EpsX+D4, polymorph S876 (60 atoms, P1, 14.637 Å³ an atom). The gaps are between the points of a coarse k-mesh, and so are upper limits
method and order              E (eV)        gap (eV)  net moment (μB)  moments (μB)
r2SCAN+EpsX+D4, lowest order  -168593.1817  4.055     28.0             Eu +6.85,+6.85,+6.85,+6.83
HSE06+D4, lowest order        -168375.665   2.343     28.0             Eu +6.81,+6.81,+6.81,+6.79

The lowest order's own cell after that relaxation, and its moments over 0.3 μB, polymorph S876
a =   8.9133   0.0210   0.0061  (Å; length 8.913)
b =   0.6232  10.4983  -0.0229  (Å; length 10.517)
c =   0.6264   4.7193   9.3765  (Å; length 10.516)
element  fractional position   moment (μB)
Eu       0.5138 0.2873 0.5409  +6.84
Eu       0.5149 0.7867 0.0410  +6.85
Eu       0.8206 0.3750 0.1292  +6.85
Eu       0.8528 0.4394 0.7050  +6.83

Starting structure, polymorph S929, from a relaxation in r²SCAN+rVV10 that didn't meet its tolerances
atoms  volume (Å³ an atom)
60     14.979

Our DFT code, linear response in r²SCAN+U, polymorph S929, in a first state, with U in = Eu 4.0 eV, cell repeated 1×1×1
Crystal: 60 atoms, lattice volume = 898.736 Å³
Eu (atom 56 and its equivalents): n₀ = 6.9914, χ₀ = -0.0203 eV⁻¹, χ = -0.0174 eV⁻¹, U = 8.168 eV
Eu (atom 57 and its equivalents): n₀ = 6.9885, χ₀ = -0.0220 eV⁻¹, χ = -0.0185 eV⁻¹, U = 8.599 eV
Eu (atom 58 and its equivalents): n₀ = 6.9982, χ₀ = -0.0126 eV⁻¹, χ = -0.0117 eV⁻¹, U = 6.573 eV
Eu (atom 59 and its equivalents): n₀ = 6.9893, χ₀ = -0.0232 eV⁻¹, χ = -0.0195 eV⁻¹, U = 8.360 eV

Mean energy of the shell's filled levels (eV), polymorph S929, and the U at which r²SCAN+U meets HSE06: U in + (HSE06 − at U in) / (at U in + 1 − at U in)
element  measured from                      HSE06  at U in  at U in + 1  U (eV)
Eu       the mean of the filled O p levels  6.177  5.278    4.838        1.95

Our DFT code, linear response in r²SCAN+U, polymorph S929, in the lowest state of an earlier search, with U in = Eu 1.95 eV, cell repeated 1×1×1
Crystal: 60 atoms, lattice volume = 898.736 Å³
Eu (atom 56 and its equivalents): n₀ = 6.9664, χ₀ = -0.0827 eV⁻¹, χ = -0.0478 eV⁻¹, U = 8.822 eV
Eu (atom 57 and its equivalents): n₀ = 6.9641, χ₀ = -0.0714 eV⁻¹, χ = -0.0436 eV⁻¹, U = 8.912 eV
Eu (atom 58 and its equivalents): n₀ = 6.9842, χ₀ = -0.0385 eV⁻¹, χ = -0.0291 eV⁻¹, U = 8.465 eV
Eu (atom 59 and its equivalents): n₀ = 6.9618, χ₀ = -0.0874 eV⁻¹, χ = -0.0496 eV⁻¹, U = 8.710 eV

Our DFT code, linear response in r²SCAN+U, polymorph S929, in the lowest state of an earlier search, with U in = Eu 8.73 eV, cell repeated 1×1×1
Crystal: 60 atoms, lattice volume = 898.736 Å³
Eu (atom 56 and its equivalents): n₀ = 7.0035, χ₀ = -0.0049 eV⁻¹, χ = -0.0049 eV⁻¹, U = 2.954 eV
Eu (atom 57 and its equivalents): n₀ = 7.0023, χ₀ = -0.0054 eV⁻¹, χ = -0.0053 eV⁻¹, U = 4.385 eV
Eu (atom 58 and its equivalents): n₀ = 7.0049, χ₀ = -0.0037 eV⁻¹, χ = -0.0037 eV⁻¹, U = 0.455 eV
Eu (atom 59 and its equivalents): n₀ = 7.0034, χ₀ = -0.0052 eV⁻¹, χ = -0.0051 eV⁻¹, U = 3.697 eV

Mean energy of the shell's filled levels (eV), polymorph S929, and the U at which r²SCAN+U meets HSE06: U in + (HSE06 − at U in) / (at U in + 1 − at U in)
element  measured from                      HSE06  at U in  at U in + 1  U (eV)
Eu       the mean of the filled O p levels  6.177  3.061    2.573        2.34

Our DFT code, linear response in r²SCAN+U, polymorph S929, in the lowest state of the search below, with U in = Eu 2.34 eV, cell repeated 1×1×1
Crystal: 60 atoms, lattice volume = 898.736 Å³
Eu (atom 56 and its equivalents): n₀ = 6.9738, χ₀ = -0.0587 eV⁻¹, χ = -0.0386 eV⁻¹, U = 8.871 eV
Eu (atom 57 and its equivalents): n₀ = 6.9709, χ₀ = -0.0546 eV⁻¹, χ = -0.0366 eV⁻¹, U = 8.975 eV
Eu (atom 58 and its equivalents): n₀ = 6.9883, χ₀ = -0.0295 eV⁻¹, χ = -0.0237 eV⁻¹, U = 8.256 eV
Eu (atom 59 and its equivalents): n₀ = 6.9696, χ₀ = -0.0647 eV⁻¹, χ = -0.0413 eV⁻¹, U = 8.766 eV

U by element, polymorph S929. The U used comes from the state before the last search, as the mean over that element's sites, and the last column is how far it moves when recalculated in that search's lowest state
element  U used (eV)  from              change (eV)
Eu       2.34         matched to HSE06  6.38
Eu's change is to a value by linear response, so it mixes two definitions of U

Occupation-matrix control in r²SCAN+U, polymorph S929, Eu with 7 electrons: 1 of 1 starts converged (its two orbital bases give 1 distinct high-spin filling), and the lowest 1 are listed
start                                              above lowest (eV an ion)  gap (eV)  moments (μB)
↑ x3 y3 z3 x(y2-z2) y(z2-x2) z(x2-y2) xyz, ↓ none  0.0000                    0.57      Eu |m| 6.74 to 6.79

Our DFT code, U-ramping in r²SCAN+U, polymorph S929 (some columns)
ramp step   1: up U = 0.0000 eV  F+E_penalty+E_count = -168628.61376885 eV  (n_scf = 53, accepted)
ramp step   2: up U = 0.2500 eV  F+E_penalty+E_count = -168628.54543291 eV  (n_scf = 17, accepted)
ramp step   3: up U = 0.5000 eV  F+E_penalty+E_count = -168628.48230898 eV  (n_scf = 15, accepted)
ramp step   4: up U = 1.0000 eV  F+E_penalty+E_count = -168628.37035690 eV  (n_scf = 15, accepted)
ramp step   5: up U = 1.5000 eV  F+E_penalty+E_count = -168628.27480516 eV  (n_scf = 14, accepted)
ramp step   6: up U = 2.2500 eV  F+E_penalty+E_count = -168628.15562128 eV  (n_scf = 14, accepted)
ramp step   7: up U = 2.3400 eV  F+E_penalty+E_count = -168628.14289970 eV  (n_scf = 11, accepted)

The routes to the ground state at that U, polymorph S929. Each is named for its start, which the run is free to leave. The fillings tried have the nominal charge's count of electrons, or one within an electron of it. Where none of them beat the state that the search began with, an element's lowest filling is that state's
route                          E (eV)        gap (eV)  moments (μB)
lowest of all                  -168628.1429  0.573     Eu +6.74,+6.74,+6.79,+6.74
each element's lowest filling  -168628.1429  0.573     Eu +6.74,+6.74,+6.79,+6.74
Our code's search              -168628.1429  0.573     Eu +6.74,+6.74,+6.79,+6.74
U-ramping                      -168628.1429  0.573     Eu +6.74,+6.74,+6.79,+6.74

The state that goes on, after relaxation of the cell and atoms in r²SCAN+U+D4, polymorph S929
state      atoms  volume (Å³ an atom)  space group  E (eV)         gap (eV)  moments (μB)
filling 1  60     15.213               P1           -168633.39697  0.859     Eu +6.76,+6.77,+6.81,+6.76

The primitive cell to which the supercells and wavevectors below refer, and its spins, polymorph S929
a =   6.6818   0.0127  -0.0151  (Å; length 6.682)
b =   2.9266  10.0905  -0.0056  (Å; length 10.506)
c =   2.9689  -0.1681  13.5391  (Å; length 13.862)
element  fractional position   moment (μB)
Eu       0.3424 0.1732 0.8022  +6.76
Eu       0.4872 0.5040 0.3616  +6.77
Eu       0.6161 0.8591 0.1934  +6.81
Eu       0.9599 0.1082 0.2959  +6.76

Collinear spin orders in r²SCAN+U, polymorph S929: the lowest 14 of 25, each against parallel spins in its own supercell (rows of the matrix on the primitive cell)
supercell    spins     above parallel (meV a primitive cell)  gap (eV)
100/010/002  udddduuu  0.126                                  0.86
100/010/001  uddd      0.191                                  0.86
200/010/001  uuuudddd  0.470                                  0.80
100/020/001  uuuudddd  0.519                                  0.89
101/011/002  udddduuu  0.558                                  0.80
100/020/001  uuuddddu  0.567                                  0.89
100/020/001  ududdudu  0.593                                  0.89
100/020/001  udddduuu  0.607                                  0.89
101/011/002  uududdud  0.679                                  0.80
200/010/001  uuuddddu  0.681                                  0.80
100/010/001  uudu      0.731                                  0.86
101/011/002  udduduud  0.765                                  0.80
200/010/001  uududdud  0.791                                  0.80
101/011/002  uuuddddu  0.803                                  0.80

The order that is called the lowest from here on, polymorph S929
uuuu in 100/010/001

Heisenberg fit, E = −Σ J s·s′ over pairs of unit spins within 7.02 Å, polymorph S929: 25 orders, rms energy 0.777 meV, rms miss of an order that is left out 0.068 meV
pair   distance (Å)  pairs a cell  J (meV)  error (meV)
Eu–Eu  4.39–4.40     2             0.091    0.006
Eu–Eu  4.46–4.46     1             0.154    0.010
Eu–Eu  4.50–4.50     1             0.138    0.010
Eu–Eu  6.36–6.36     1             0.034    0.010
Eu–Eu  6.47–6.47     1             0.043    0.009
Eu–Eu  6.54–6.54     1             0.027    0.009
Eu–Eu  6.68–6.68     4             0.010    0.002
Eu–Eu  6.78–6.78     1             0.018    0.009
Eu–Eu  6.85–6.85     1             0.039    0.008
Eu–Eu  6.91–6.91     1             0.019    0.008

Our DFT code, HSE06, polymorph S929, the lowest order, run in supercell 100/010/002
Crystal: 120 atoms, lattice volume = 1825.589 Å³
Magnetization: 56.0000 μB (624.0000 up, 568.0000 down)
Absolute magnetization: 56.5940 μB (∫|ρ↑−ρ↓|, with the PAW one-centre terms)
E sigma→0 (E₀):  -336728.139159 eV

Our DFT code, HSE06, polymorph S929, a rival (udddduuu in 100/010/002), run in supercell 100/010/002
Crystal: 120 atoms, lattice volume = 1825.589 Å³
Magnetization: 0.0000 μB (596.0000 up, 596.0000 down)
Absolute magnetization: 56.5830 μB (∫|ρ↑−ρ↓|, with the PAW one-centre terms)
E sigma→0 (E₀):  -336728.139081 eV

That rival above the lowest order, polymorph S929. It is the closest among the orders that fit one supercell with the lowest, kept their moments before the hybrid and differ from it in the fitted pairs' alignments. The hybrid's difference is rounded to a hundredth of a meV
functional  meV a primitive cell
r²SCAN+U    0.126
HSE06       0.040

Classical Monte Carlo on the fitted couplings, without anisotropy, polymorph S929. The order parameter m is the root of the spins' share in their strongest wavevector, and the other columns are the largest cell's. χ is from the net moment's mean square with nothing subtracted, so in a cell with a net moment it grows with the cell
T (K)  m, 512 spins  m, 960 spins  m, 3360 spins  C (k_B a spin)  χ (μB/T a spin)  net moment / saturation  wavevector
0.248  0.857         0.860         0.853          1.48            1.01e+05         0.850                    0 0 0
0.329  0.805         0.807         0.801          0.90            6.66e+04         0.796                    0 0 0
0.436  0.729         0.734         0.727          0.95            4.08e+04         0.717                    0 0 0
0.579  0.628         0.628         0.617          1.17            2.17e+04         0.602                    0 0 0
0.768  0.437         0.443         0.404          1.68            6.82e+03         0.386                    0 0 0
1.02   0.273         0.203         0.128          0.94            181              0.068                    0 0 0.167
1.35   0.195         0.152         0.091          0.47            38.8             0.036                    0 0 0.333
1.8    0.177         0.136         0.078          0.30            16.8             0.028                    0 0.1 0.333

Peaks in that Monte Carlo, polymorph S929
spins  peak of m's variance (K)  maximum of smoothed C (K)  its height (k_B a spin)
512    0.77                      0.825                      1.42
960    0.77                      0.825                      1.41
3360   0.79                      0.825                      1.58
peak of m's variance for 8 sets of couplings drawn from the fit's errors, each cooled through half as many temperatures, 512 spins (K): 0.6, 0.57, 0.62, 0.71, 0.59, 0.73, 0.73, 0.73
their standard deviation (K): 0.07
m at the lowest temperature (0.0367 K), from the smallest cell to the largest: 0.980, 0.980, 0.980
the largest cell's strongest wavevector at the 44 temperatures below the peak: 0 0 0 at 44
its highest m there: 0.980

The lowest order after its own relaxation in r²SCAN+U+D4, polymorph S929
state         atoms  volume (Å³ an atom)  space group  E (eV)         gap (eV)  moments (μB)
lowest order  60     15.213               P1           -168633.39697  0.859     Eu +6.76,+6.77,+6.81,+6.76



Our DFT code, the lowest of the runs with spin–orbit coupling, polymorph S929. Fully relativistic potentials give this energy a zero of its own
Magnetization: |M| = 27.9011 μB,  M = (+8.0911, -17.1586, +20.4595) μB
E sigma→0 (E₀):  -168465.354558 eV
--- Hubbard shell moments (per corrected site; Tr N in electrons; μ in μ_B) ---
  shell 0 (Eu): Tr N=6.9808  μ_S=(+2.0057, -4.2536, +5.0717)  μ_L=(-0.0019, +0.0081, -0.0057)  μ=(+2.0038, -4.2455, +5.0660)
  shell 1 (Eu): Tr N=6.9786  μ_S=(+2.0050, -4.2518, +5.0699)  μ_L=(-0.0019, +0.0037, -0.0077)  μ=(+2.0031, -4.2481, +5.0622)
  shell 2 (Eu): Tr N=6.9924  μ_S=(+2.0104, -4.2635, +5.0837)  μ_L=(-0.0002, +0.0002, -0.0014)  μ=(+2.0102, -4.2633, +5.0822)
  shell 3 (Eu): Tr N=6.9788  μ_S=(+2.0051, -4.2522, +5.0700)  μ_L=(-0.0038, +0.0083, -0.0055)  μ=(+2.0013, -4.2439, +5.0645)



Our DFT code, high-frequency dielectric tensor by linear response in HSE06, polymorph S929, and the hybrid's share of exact exchange
  3.170   -0.118    0.046
 -0.118    3.318    0.046
  0.046    0.046    3.381
3 / trace = 3 / 9.868 = 0.304
Our DFT code warned that the k-mesh looks too coarse for this response.

On the structure relaxed in r2SCAN+EpsX+D4, polymorph S929 (60 atoms, P1, 14.961 Å³ an atom). The gaps are between the points of a coarse k-mesh, and so are upper limits
method and order              E (eV)         gap (eV)  net moment (μB)  moments (μB)
r2SCAN+EpsX+D4, lowest order  -168592.15129  3.722     28.0             Eu +6.82,+6.83,+6.86,+6.82
HSE06+D4, lowest order        -168375.57783  1.999     28.0             Eu +6.78,+6.79,+6.83,+6.78

The lowest order's own cell after that relaxation, and its moments over 0.3 μB, polymorph S929
a =   6.6395   0.0105  -0.0186  (Å; length 6.639)
b =   2.9048  10.0459  -0.0218  (Å; length 10.457)
c =   2.9428  -0.1879  13.4563  (Å; length 13.776)
element  fractional position   moment (μB)
Eu       0.3431 0.1725 0.8018  +6.82
Eu       0.4868 0.5038 0.3617  +6.83
Eu       0.6163 0.8588 0.1933  +6.86
Eu       0.9597 0.1099 0.2961  +6.82

Starting structure, polymorph S990, as r²SCAN+rVV10 relaxed it
atoms  volume (Å³ an atom)
60     14.885

Our DFT code, linear response in r²SCAN+U, polymorph S990, in a first state, with U in = Eu 4.0 eV, cell repeated 1×1×1
Crystal: 60 atoms, lattice volume = 893.124 Å³
Eu (atom 56 and its equivalents): n₀ = 6.9943, χ₀ = -0.0168 eV⁻¹, χ = -0.0149 eV⁻¹, U = 7.672 eV
Eu (atom 57 and its equivalents): n₀ = 6.9901, χ₀ = -0.0228 eV⁻¹, χ = -0.0189 eV⁻¹, U = 8.913 eV
Eu (atom 58 and its equivalents): n₀ = 6.9851, χ₀ = -0.0303 eV⁻¹, χ = -0.0239 eV⁻¹, U = 8.748 eV
Eu (atom 59 and its equivalents): n₀ = 6.9931, χ₀ = -0.0185 eV⁻¹, χ = -0.0161 eV⁻¹, U = 7.731 eV

Mean energy of the shell's filled levels (eV), polymorph S990, and the U at which r²SCAN+U meets HSE06: U in + (HSE06 − at U in) / (at U in + 1 − at U in)
element  measured from                      HSE06  at U in  at U in + 1  U (eV)
Eu       the mean of the filled O p levels  6.2    5.298    4.865        1.91

Our DFT code, linear response in r²SCAN+U, polymorph S990, in the lowest state of an earlier search, with U in = Eu 1.91 eV, cell repeated 1×1×1
Crystal: 60 atoms, lattice volume = 893.124 Å³
Eu (atom 56 and its equivalents): n₀ = 6.9741, χ₀ = -0.0572 eV⁻¹, χ = -0.0381 eV⁻¹, U = 8.756 eV
Eu (atom 57 and its equivalents): n₀ = 6.9629, χ₀ = -0.0836 eV⁻¹, χ = -0.0479 eV⁻¹, U = 8.928 eV
Eu (atom 58 and its equivalents): n₀ = 6.9482, χ₀ = -0.1339 eV⁻¹, χ = -0.0628 eV⁻¹, U = 8.457 eV
Eu (atom 59 and its equivalents): n₀ = 6.9696, χ₀ = -0.0723 eV⁻¹, χ = -0.0445 eV⁻¹, U = 8.663 eV

Our DFT code, linear response in r²SCAN+U, polymorph S990, in the lowest state of an earlier search, with U in = Eu 8.7 eV, cell repeated 1×1×1
Crystal: 60 atoms, lattice volume = 893.124 Å³
Eu (atom 56 and its equivalents): n₀ = 7.0042, χ₀ = -0.0044 eV⁻¹, χ = -0.0043 eV⁻¹, U = 2.189 eV
Eu (atom 57 and its equivalents): n₀ = 7.0036, χ₀ = -0.0051 eV⁻¹, χ = -0.0050 eV⁻¹, U = 5.329 eV
Eu (atom 58 and its equivalents): n₀ = 7.0028, χ₀ = -0.0061 eV⁻¹, χ = -0.0059 eV⁻¹, U = 5.315 eV
Eu (atom 59 and its equivalents): n₀ = 7.0040, χ₀ = -0.0047 eV⁻¹, χ = -0.0046 eV⁻¹, U = 2.200 eV

Mean energy of the shell's filled levels (eV), polymorph S990, and the U at which r²SCAN+U meets HSE06: U in + (HSE06 − at U in) / (at U in + 1 − at U in)
element  measured from                      HSE06  at U in  at U in + 1  U (eV)
Eu       the mean of the filled O p levels  6.201  3.109    2.62         2.38

Our DFT code, linear response in r²SCAN+U, polymorph S990, in the lowest state of the search below, with U in = Eu 2.38 eV, cell repeated 1×1×1
Crystal: 60 atoms, lattice volume = 893.124 Å³
Eu (atom 56 and its equivalents): n₀ = 6.9809, χ₀ = -0.0409 eV⁻¹, χ = -0.0302 eV⁻¹, U = 8.666 eV
Eu (atom 57 and its equivalents): n₀ = 6.9718, χ₀ = -0.0596 eV⁻¹, χ = -0.0388 eV⁻¹, U = 9.028 eV
Eu (atom 58 and its equivalents): n₀ = 6.9603, χ₀ = -0.0913 eV⁻¹, χ = -0.0511 eV⁻¹, U = 8.631 eV
Eu (atom 59 and its equivalents): n₀ = 6.9777, χ₀ = -0.0492 eV⁻¹, χ = -0.0345 eV⁻¹, U = 8.641 eV

U by element, polymorph S990. The U used comes from the state before the last search, as the mean over that element's sites, and the last column is how far it moves when recalculated in that search's lowest state
element  U used (eV)  from              change (eV)
Eu       2.38         matched to HSE06  6.36
Eu's change is to a value by linear response, so it mixes two definitions of U

Occupation-matrix control in r²SCAN+U, polymorph S990, Eu with 7 electrons: 1 of 1 starts converged (its two orbital bases give 1 distinct high-spin filling), and the lowest 1 are listed
start                                              above lowest (eV an ion)  gap (eV)  moments (μB)
↑ x3 y3 z3 x(y2-z2) y(z2-x2) z(x2-y2) xyz, ↓ none  0.0000                    0.67      Eu |m| 6.72 to 6.76

Our DFT code, U-ramping in r²SCAN+U, polymorph S990 (some columns)
ramp step   1: up U = 0.0000 eV  F+E_penalty+E_count = -168628.61064560 eV  (n_scf = 55, accepted)
ramp step   2: up U = 0.2500 eV  F+E_penalty+E_count = -168628.53779411 eV  (n_scf = 15, accepted)
ramp step   3: up U = 0.5000 eV  F+E_penalty+E_count = -168628.47026232 eV  (n_scf = 15, accepted)
ramp step   4: up U = 1.0000 eV  F+E_penalty+E_count = -168628.35000151 eV  (n_scf = 14, accepted)
ramp step   5: up U = 1.5000 eV  F+E_penalty+E_count = -168628.24722324 eV  (n_scf = 14, accepted)
ramp step   6: up U = 2.2500 eV  F+E_penalty+E_count = -168628.11958661 eV  (n_scf = 14, accepted)
ramp step   7: up U = 2.3800 eV  F+E_penalty+E_count = -168628.10011536 eV  (n_scf = 11, accepted)

The routes to the ground state at that U, polymorph S990. Each is named for its start, which the run is free to leave. The fillings tried have the nominal charge's count of electrons, or one within an electron of it. Where none of them beat the state that the search began with, an element's lowest filling is that state's
route                          E (eV)         gap (eV)  moments (μB)
lowest of all                  -168628.10012  0.669     Eu +6.76,+6.74,+6.72,+6.75
each element's lowest filling  -168628.10012  0.669     Eu +6.76,+6.74,+6.72,+6.75
Our code's search              -168628.10012  0.669     Eu +6.76,+6.74,+6.72,+6.75
U-ramping                      -168628.10012  0.669     Eu +6.76,+6.74,+6.72,+6.75

The state that goes on, after relaxation of the cell and atoms in r²SCAN+U+D4, polymorph S990
state      atoms  volume (Å³ an atom)  space group  E (eV)         gap (eV)  moments (μB)
filling 1  60     15.189               P1           -168633.40842  0.999     Eu +6.78,+6.77,+6.75,+6.77

The primitive cell to which the supercells and wavevectors below refer, and its spins, polymorph S990
a =   6.7024   0.0187  -0.0033  (Å; length 6.702)
b =   3.0582   9.9731   0.0047  (Å; length 10.431)
c =   3.0228  -0.8156  13.6432  (Å; length 13.998)
element  fractional position   moment (μB)
Eu       0.8912 0.5471 0.8700  +6.78
Eu       0.3945 0.1421 0.7954  +6.77
Eu       0.4808 0.4738 0.6521  +6.75
Eu       0.6179 0.8421 0.1876  +6.77

Collinear spin orders in r²SCAN+U, polymorph S990: the lowest 14 of 31, each against parallel spins in its own supercell (rows of the matrix on the primitive cell)
supercell    spins     above parallel (meV a primitive cell)  gap (eV)
100/010/002  uuuddddu  0.010                                  0.99
100/020/001  uuuudddd  0.267                                  1.01
100/010/001  uuud      0.470                                  0.99
100/020/001  uuuddddu  0.534                                  1.01
200/010/001  uuuudddd  0.728                                  0.97
101/011/002  udddduuu  0.773                                  0.97
200/010/001  udduduud  0.881                                  0.97
101/011/002  uuuddddu  0.960                                  0.97
101/011/002  ududdudu  0.972                                  0.97
200/010/001  udddduuu  1.078                                  0.97
100/020/001  udduduud  1.093                                  1.01
200/010/001  uuuddddu  1.143                                  0.97
100/010/001  uduu      1.145                                  1.00
101/011/002  udduduud  1.170                                  0.97

The order that is called the lowest from here on, polymorph S990
uuuu in 100/010/001

Heisenberg fit, E = −Σ J s·s′ over pairs of unit spins within 8.25 Å, polymorph S990: 31 orders, rms energy 1.229 meV, rms miss of an order that is left out 0.026 meV
pair   distance (Å)  pairs a cell  J (meV)  error (meV)
Eu–Eu  4.11–4.11     1             0.249    0.004
Eu–Eu  4.31–4.31     1             0.127    0.003
Eu–Eu  4.52–4.52     1             0.131    0.004
Eu–Eu  4.73–4.73     1             0.214    0.003
Eu–Eu  5.10–5.10     1             0.164    0.003
Eu–Eu  6.31–6.32     2             0.035    0.002
Eu–Eu  6.53–6.53     1             0.050    0.003
Eu–Eu  6.70–6.70     4             0.015    0.001
Eu–Eu  6.79–6.79     1             0.032    0.003
Eu–Eu  7.09–7.09     1             0.035    0.003
Eu–Eu  7.55–7.55     1             0.005    0.003
Eu–Eu  7.86–7.86     1             0.005    0.003
Eu–Eu  8.01–8.01     1             0.002    0.003

Our DFT code, HSE06, polymorph S990, the lowest order, run in supercell 100/010/002
Crystal: 120 atoms, lattice volume = 1822.622 Å³
Magnetization: 56.0000 μB (624.0000 up, 568.0000 down)
Absolute magnetization: 56.5778 μB (∫|ρ↑−ρ↓|, with the PAW one-centre terms)
E sigma→0 (E₀):  -336728.151150 eV

Our DFT code, HSE06, polymorph S990, a rival (uuuddddu in 100/010/002), run in supercell 100/010/002
Crystal: 120 atoms, lattice volume = 1822.622 Å³
Magnetization: 0.0000 μB (596.0000 up, 596.0000 down)
Absolute magnetization: 56.5740 μB (∫|ρ↑−ρ↓|, with the PAW one-centre terms)
E sigma→0 (E₀):  -336728.151148 eV

That rival above the lowest order, polymorph S990. It is the closest among the orders that fit one supercell with the lowest, kept their moments before the hybrid and differ from it in the fitted pairs' alignments. The hybrid's difference is rounded to a hundredth of a meV
functional  meV a primitive cell
r²SCAN+U    0.010
HSE06       0.000

Classical Monte Carlo on the fitted couplings, without anisotropy, polymorph S990. The order parameter m is the root of the spins' share in their strongest wavevector, and the other columns are the largest cell's. χ is from the net moment's mean square with nothing subtracted, so in a cell with a net moment it grows with the cell
T (K)  m, 512 spins  m, 960 spins  m, 3360 spins  C (k_B a spin)  χ (μB/T a spin)  net moment / saturation  wavevector
0.272  0.851         0.871         0.881          1.14            9.81e+04         0.880                    0 0 0
0.361  0.835         0.822         0.842          1.07            6.75e+04         0.841                    0 0 0
0.479  0.727         0.791         0.767          1.03            4.22e+04         0.766                    0 0 0
0.636  0.616         0.674         0.675          1.10            2.45e+04         0.673                    0 0 0
0.844  0.546         0.579         0.525          0.96            1.08e+04         0.505                    0 0 0
1.12   0.407         0.360         0.251          1.35            779              0.149                    0 0 0.167
1.49   0.261         0.204         0.121          1.11            113              0.065                    0 0 0.167
1.97   0.202         0.156         0.094          0.63            26.5             0.036                    0 0 0.167
2.44   0.186         0.143         0.082          0.34            15.5             0.031                    0 0 0.333

Peaks in that Monte Carlo, polymorph S990
spins  peak of m's variance (K)  maximum of smoothed C (K)  its height (k_B a spin)
512    0.49                      1.04                       1.47
960    0.77                      1.04                       1.52
3360   0.85                      1.04                       1.36
peak of m's variance for 8 sets of couplings drawn from the fit's errors, each cooled through half as many temperatures, 512 spins (K): 0.24, 0.67, 0.09, 0.66, 0.32, 0.69, 0.43, 0.45
their standard deviation (K): 0.22
m at the lowest temperature (0.0574 K), from the smallest cell to the largest: 0.972, 0.975, 0.975
the largest cell's strongest wavevector at the 39 temperatures below the peak: 0 0 0 at 39
its highest m there: 0.975

The lowest order after its own relaxation in r²SCAN+U+D4, polymorph S990
state         atoms  volume (Å³ an atom)  space group  E (eV)         gap (eV)  moments (μB)
lowest order  60     15.189               P1           -168633.40842  0.999     Eu +6.78,+6.77,+6.75,+6.77



Our DFT code, the lowest of the runs with spin–orbit coupling, polymorph S990. Fully relativistic potentials give this energy a zero of its own
Magnetization: |M| = 27.9010 μB,  M = (-0.2533, +0.8142, +27.8880) μB
E sigma→0 (E₀):  -168465.362888 eV
--- Hubbard shell moments (per corrected site; Tr N in electrons; μ in μ_B) ---
  shell 0 (Eu): Tr N=6.9872  μ_S=(-0.0630, +0.2023, +6.9227)  μ_L=(-0.0012, +0.0001, -0.0017)  μ=(-0.0642, +0.2023, +6.9210)
  shell 1 (Eu): Tr N=6.9805  μ_S=(-0.0630, +0.2020, +6.9137)  μ_L=(+0.0012, -0.0002, -0.0153)  μ=(-0.0618, +0.2018, +6.8984)
  shell 2 (Eu): Tr N=6.9756  μ_S=(-0.0629, +0.2017, +6.9046)  μ_L=(+0.0027, +0.0001, -0.0148)  μ=(-0.0602, +0.2019, +6.8898)
  shell 3 (Eu): Tr N=6.9836  μ_S=(-0.0630, +0.2021, +6.9173)  μ_L=(+0.0001, -0.0006, -0.0085)  μ=(-0.0628, +0.2016, +6.9088)



Our DFT code, high-frequency dielectric tensor by linear response in HSE06, polymorph S990, and the hybrid's share of exact exchange
  3.166   -0.123    0.062
 -0.123    3.370    0.059
  0.062    0.059    3.398
3 / trace = 3 / 9.934 = 0.302
Our DFT code warned that the k-mesh looks too coarse for this response.

On the structure relaxed in r2SCAN+EpsX+D4, polymorph S990 (60 atoms, P1, 14.956 Å³ an atom). The gaps are between the points of a coarse k-mesh, and so are upper limits
method and order              E (eV)         gap (eV)  net moment (μB)  moments (μB)
r2SCAN+EpsX+D4, lowest order  -168592.4093   3.852     28.0             Eu +6.84,+6.83,+6.81,+6.83
HSE06+D4, lowest order        -168375.59283  2.149     28.0             Eu +6.80,+6.79,+6.77,+6.79

The lowest order's own cell after that relaxation, and its moments over 0.3 μB, polymorph S990
a =   6.6727   0.0295  -0.0085  (Å; length 6.673)
b =   3.0608   9.9309  -0.0116  (Å; length 10.392)
c =   2.9976  -0.8260  13.5571  (Å; length 13.909)
element  fractional position   moment (μB)
Eu       0.8932 0.5457 0.8698  +6.84
Eu       0.3949 0.1440 0.7962  +6.83
Eu       0.4814 0.4758 0.6522  +6.81
Eu       0.6157 0.8395 0.1885  +6.83
